# Searches of neighbouring compositions: LuTa3SeBr22

DFT here is VASP in r²SCAN+rVV10. “The potential” is a learned interatomic potential.

Lu2TaBr11, as DFT relaxed it:
P-1; a 6.822, b 9.946, c 14.129, α 103.0, β 103.4, γ 90.3
Lu 2i 0.451 0.316 0.406
Lu 2i 0.096 0.874 0.690
Ta 2i 0.813 0.745 0.122
Br 2i 0.974 0.533 0.136
Br 2i 0.664 0.002 0.128
Br 2i 0.576 0.665 0.962
Br 2i 0.837 0.763 0.508
Br 2i 0.810 0.791 0.776
Br 2i 0.694 0.428 0.592
Br 2i 0.075 0.833 0.052
Br 2i 0.566 0.710 0.218
Br 2i 0.730 0.374 0.306
Br 2i 0.375 0.931 0.591
Br 2i 0.056 0.872 0.304
Lu has 6 Br at 2.73–2.75 Å; Ta has 6 Br at 2.42–2.74 Å.

The relaxation of Lu2TaBr11 on the coarser k-mesh, printed by the script:
step   energy/eV  volume/Å³  force/(eV/Å)  pressure/GPa  cycles
   1  -583.67168    896.953        0.2002         0.568      15
   2  -583.67402    915.009        0.1973         0.304      15
   3  -583.69584    907.036        0.0105         -0.01      16

VASP's OSZICAR for Lu2TaBr11, on the final 4×3×2 k-mesh:
       N       E                     dE             d eps       ncg     rms          rms(c)
DAV:   1    -0.583869383910E+03   -0.58387E+03   -0.66095E+00  6416   0.198E+01    0.491E+01
DAV:   2    -0.583738861203E+03    0.13052E+00   -0.94934E-01  6872   0.581E+00    0.306E+01
DAV:   3    -0.583802396907E+03   -0.63536E-01   -0.36340E-01  7256   0.600E+00    0.264E+00
DAV:   4    -0.583745205059E+03    0.57192E-01   -0.17275E-01  6664   0.238E+00    0.916E-01
DAV:   5    -0.583745502650E+03   -0.29759E-03   -0.46661E-02  7064   0.253E+00    0.358E-01
DAV:   6    -0.583746632281E+03   -0.11296E-02   -0.15912E-02  7272   0.162E+00    0.209E-01
DAV:   7    -0.583747733218E+03   -0.11009E-02   -0.10198E-02  6088   0.665E-01    0.135E-01
DAV:   8    -0.583748374733E+03   -0.64152E-03   -0.62907E-03  5728   0.528E-01    0.552E-02
DAV:   9    -0.583748392797E+03   -0.18064E-04   -0.65422E-04  5696   0.562E-01    0.184E-02
DAV:  10    -0.583748451018E+03   -0.58221E-04   -0.38471E-04  5768   0.211E-01    0.175E-02
DAV:  11    -0.583748482817E+03   -0.31799E-04   -0.23834E-04  4360   0.216E-01    0.131E-02
DAV:  12    -0.583748501756E+03   -0.18939E-04   -0.18299E-04  3632   0.813E-02    0.115E-02
DAV:  13    -0.583748513739E+03   -0.11983E-04   -0.11552E-04  3656   0.394E-02    0.659E-03
DAV:  14    -0.583748514648E+03   -0.90888E-06   -0.13604E-05  3352   0.269E-02
   1 F= -.58374851E+03 E0= -.58374851E+03  d E =-.170748E-68

TaSeBr7, as DFT relaxed it:
P21; a 6.460, b 6.952, c 13.400, α 90.0, β 102.4, γ 90.0
Ta 2a 0.164 0.428 0.315
Se 2a 0.013 0.807 0.886
Br 2a 0.852 0.625 0.319
Br 2a 0.993 0.655 0.613
Br 2a 0.684 0.488 0.043
Br 2a 0.738 0.159 0.813
Br 2a 0.593 0.690 0.748
Br 2a 0.172 0.505 0.883
Br 2a 0.411 0.541 0.463
Ta has 5 Br at 2.40–2.54 Å; Se has 2 Br at 2.34–2.35 Å.

The relaxation of TaSeBr7 on the coarser k-mesh, printed by the script:
step   energy/eV  volume/Å³  force/(eV/Å)  pressure/GPa  cycles
   1  -325.71781    573.587        0.3031         0.834       9
   2  -325.72888    585.134        0.3005         0.594      11
   3  -325.75387    587.366        0.0364         0.038      11
   4  -325.75435    587.907        0.0105          0.01      10

VASP's OSZICAR for TaSeBr7, on the final 4×4×2 k-mesh:
       N       E                     dE             d eps       ncg     rms          rms(c)
DAV:   1    -0.326043396043E+03   -0.32604E+03   -0.35738E+00  3340   0.905E+00    0.534E+01
DAV:   2    -0.325750347353E+03    0.29305E+00   -0.45883E-01  3792   0.296E+00    0.310E+01
DAV:   3    -0.325836952218E+03   -0.86605E-01   -0.16096E-01  3492   0.203E+00    0.530E+00
DAV:   4    -0.325746529242E+03    0.90423E-01   -0.63555E-02  3528   0.124E+00    0.649E-01
DAV:   5    -0.325752657013E+03   -0.61278E-02   -0.26539E-02  3744   0.460E-01    0.358E-01
DAV:   6    -0.325752697604E+03   -0.40591E-04   -0.13871E-03  4056   0.118E-01    0.293E-01
DAV:   7    -0.325752678891E+03    0.18713E-04   -0.21415E-04  3976   0.569E-02    0.276E-01
DAV:   8    -0.325752681703E+03   -0.28120E-05   -0.30466E-05  3576   0.205E-02
   1 F= -.32575268E+03 E0= -.32575268E+03  d E =-.643279E-21

TaSe2Br13, as DFT relaxed it:
P-1; a 7.646, b 7.887, c 10.330, α 106.7, β 98.6, γ 111.6
Ta 1g 0.000 0.500 0.500
Se 2i 0.273 0.011 0.280
Br 1e 0.500 0.500 0.000
Br 2i 0.766 0.653 0.471
Br 2i 0.632 0.226 0.848
Br 2i 0.281 0.812 0.515
Br 2i 0.065 0.168 0.819
Br 2i 0.361 0.227 0.161
Br 2i 0.931 0.364 0.240
Ta has 6 Br at 2.48–2.55 Å; Se has 3 Br at 2.33–2.37 Å.

The relaxation of TaSe2Br13 on the coarser k-mesh, printed by the script:
step   energy/eV  volume/Å³  force/(eV/Å)  pressure/GPa  cycles
   1  -256.53824    518.539        0.3073         0.966       8
   2  -256.55138    528.972        0.3064         0.656      11
   3  -256.57864    531.292        0.0355         0.028      10
   4  -256.57909     531.57        0.0098          0.01      10

VASP's OSZICAR for TaSe2Br13, on the final 4×4×3 k-mesh:
       N       E                     dE             d eps       ncg     rms          rms(c)
DAV:   1    -0.257277751551E+03   -0.25728E+03   -0.42254E+00  4421   0.942E+00    0.445E+01
DAV:   2    -0.256569436249E+03    0.70832E+00   -0.11487E+00  4319   0.487E+00    0.231E+01
DAV:   3    -0.256627993210E+03   -0.58557E-01   -0.32538E-01  4770   0.230E+00    0.716E+00
DAV:   4    -0.256579524598E+03    0.48469E-01   -0.10799E-01  4626   0.126E+00    0.625E-01
DAV:   5    -0.256581353174E+03   -0.18286E-02   -0.19856E-02  4600   0.441E-01    0.896E-01
DAV:   6    -0.256580849052E+03    0.50412E-03   -0.23640E-03  4930   0.169E-01    0.103E-01
DAV:   7    -0.256580800392E+03    0.48659E-04   -0.89438E-04  5008   0.973E-02    0.428E-02
DAV:   8    -0.256580804111E+03   -0.37188E-05   -0.89087E-05  4928   0.295E-02    0.327E-02
DAV:   9    -0.256580803550E+03    0.56167E-06   -0.58762E-06  2920   0.915E-03
   1 F= -.25658080E+03 E0= -.25658080E+03  d E =-.216914E-30

SeBr2, as DFT relaxed it:
P-1; a 7.714, b 8.815, c 9.723, α 64.2, β 77.0, γ 87.1
Se 2i 0.264 0.179 0.994
Se 2i 0.459 0.066 0.219
Se 2i 0.056 0.277 0.797
Br 2i 0.515 0.331 0.206
Br 2i 0.994 0.543 0.791
Br 2i 0.249 0.949 0.455
Br 2i 0.241 0.357 0.549
Br 2i 0.063 0.910 0.839
Br 2i 0.432 0.733 0.187
Se has 2 Br at 2.32–2.62 Å.

The relaxation of SeBr2 on the coarser k-mesh, printed by the script:
step   energy/eV  volume/Å³  force/(eV/Å)  pressure/GPa  cycles
   1  -243.50847    556.713         0.228         1.079       7
   2  -243.53625    567.916        0.2305           0.8       9
   3   -243.5867    576.409        0.0554         0.077       9
   4  -243.59058    579.475        0.0226        -0.004       9
   5  -243.59159    579.283        0.0186             0       9

VASP's OSZICAR for SeBr2, on the final 3×3×3 k-mesh:
       N       E                     dE             d eps       ncg     rms          rms(c)
DAV:   1    -0.243655051855E+03   -0.24366E+03   -0.21119E+00  2376   0.633E+00    0.654E-01
DAV:   2    -0.243651983648E+03    0.30682E-02   -0.60410E-02  2784   0.919E-01    0.390E-01
DAV:   3    -0.243651956777E+03    0.26871E-04   -0.26736E-02  2864   0.592E-01    0.145E-01
DAV:   4    -0.243652143775E+03   -0.18700E-03   -0.68704E-03  2600   0.288E-01    0.106E-01
DAV:   5    -0.243652273178E+03   -0.12940E-03   -0.11130E-03  2672   0.115E-01    0.201E-02
DAV:   6    -0.243652274474E+03   -0.12963E-05   -0.85577E-05  2696   0.272E-02    0.111E-02
DAV:   7    -0.243652275980E+03   -0.15057E-05   -0.10997E-05  1896   0.143E-02
   1 F= -.24365228E+03 E0= -.24365228E+03  d E =-.704799E-19

TaBr5, as DFT relaxed it:
P-1; a 6.510, b 7.103, c 9.648, α 109.0, β 90.9, γ 116.2
Ta 2i 0.106 0.220 0.722
Br 2i 0.877 0.383 0.648
Br 2i 0.246 0.186 0.455
Br 2i 0.548 0.417 0.166
Br 2i 0.691 0.993 0.252
Br 2i 0.075 0.814 0.065
Ta has 6 Br at 2.42–2.71 Å.

The relaxation of TaBr5 on the coarser k-mesh, printed by the script:
step   energy/eV  volume/Å³  force/(eV/Å)  pressure/GPa  cycles
   1  -244.66267     400.85        0.0355        -0.588      10
   2  -244.69156    392.884        0.0383        -0.459      12
   3  -244.73139    375.964        0.0213        -0.085      12
   4  -244.73321    370.464        0.0067          0.06      10
   5  -244.73344    371.852        0.0019          0.01      14

VASP's OSZICAR for TaBr5, on the final 4×4×3 k-mesh:
       N       E                     dE             d eps       ncg     rms          rms(c)
DAV:   1    -0.245703773845E+03   -0.24570E+03   -0.32016E+00  3607   0.111E+01    0.554E+01
DAV:   2    -0.244728628163E+03    0.97515E+00   -0.12679E+00  3411   0.610E+00    0.308E+01
DAV:   3    -0.244905030058E+03   -0.17640E+00   -0.23099E-01  3518   0.338E+00    0.869E+00
DAV:   4    -0.244724221397E+03    0.18081E+00   -0.12327E-01  3922   0.213E+00    0.817E-01
DAV:   5    -0.244736661829E+03   -0.12440E-01   -0.41337E-02  3831   0.721E-01    0.787E-01
DAV:   6    -0.244736641311E+03    0.20518E-04   -0.19185E-03  4230   0.141E-01    0.471E-01
DAV:   7    -0.244736635683E+03    0.56278E-05   -0.43287E-04  4055   0.102E-01    0.476E-01
DAV:   8    -0.244736612742E+03    0.22941E-04   -0.14121E-04  3863   0.497E-02    0.132E-01
DAV:   9    -0.244736613015E+03   -0.27291E-06   -0.15482E-05  3832   0.166E-02
   1 F= -.24473661E+03 E0= -.24473661E+03  d E =-.121906E-14

SeBr4, as DFT relaxed it:
C2/c; a 17.131, b 10.458, c 15.415, α 90.0, β 116.7, γ 90.0
Se 8f 0.501 0.731 0.892
Se 8f 0.360 0.022 0.681
Br 8f 0.619 0.745 0.050
Br 8f 0.500 0.504 0.874
Br 8f 0.874 0.752 0.693
Br 8f 0.500 0.007 0.626
Br 8f 0.613 0.747 0.563
Br 8f 0.257 0.019 0.513
Br 8f 0.629 0.749 0.815
Br 8f 0.257 0.006 0.746
Se has 3 Br at 2.37–2.42 Å.

The relaxation of SeBr4 on the coarser k-mesh, printed by the script:
step   energy/eV  volume/Å³  force/(eV/Å)  pressure/GPa  cycles
   1  -536.88294   1449.059        0.2253        -0.752       8
   2  -537.03468   1420.269         0.227        -0.708      10
   3  -537.29257   1372.533        0.2174         -0.63       9
   4  -537.52891    1324.09        0.1896        -0.501       9
   5  -537.69389   1281.971        0.1475        -0.333       9
   6  -537.77765   1241.256        0.0666        -0.069       9
   7  -537.78272   1233.798         0.017         0.005       9

VASP's OSZICAR for SeBr4, on the final 3×3×2 k-mesh:
       N       E                     dE             d eps       ncg     rms          rms(c)
DAV:   1    -0.537779875813E+03   -0.53778E+03   -0.48902E+00  3712   0.671E+00    0.992E-01
DAV:   2    -0.537761141480E+03    0.18734E-01   -0.11858E-01  4200   0.106E+00    0.502E-01
DAV:   3    -0.537766080465E+03   -0.49390E-02   -0.55508E-02  4216   0.480E-01    0.255E-01
DAV:   4    -0.537766094724E+03   -0.14259E-04   -0.60348E-03  4008   0.229E-01    0.150E-01
DAV:   5    -0.537766682460E+03   -0.58774E-03   -0.25362E-03  3982   0.131E-01    0.272E-02
DAV:   6    -0.537766670069E+03    0.12391E-04   -0.13543E-04  4176   0.248E-02    0.203E-02
DAV:   7    -0.537766665121E+03    0.49478E-05   -0.36754E-05  3192   0.166E-02
   1 F= -.53776667E+03 E0= -.53776667E+03  d E =-.253919E-20

SeBr, as DFT relaxed it:
Aea2; a 14.525, b 6.524, c 5.086, α 90.0, β 90.0, γ 90.0
Se 8b 0.449 0.869 0.182
Br 8b 0.168 0.435 0.505
Se has 1 Br at 2.41 Å; Se–Se contacts of 2.26 Å.

The relaxation of SeBr on the coarser k-mesh, printed by the script:
step   energy/eV  volume/Å³  force/(eV/Å)  pressure/GPa  cycles
   1  -109.61868    269.208        0.0409        -0.788       8
   2  -109.64526     263.85        0.0438        -0.685      10
   3  -109.69317     251.42        0.0346        -0.324      10
   4  -109.70752     238.16        0.0463         0.238      10
   5  -109.70865    240.973         0.004         0.012      10

VASP's OSZICAR for SeBr, on the final 6×6×2 k-mesh:
       N       E                     dE             d eps       ncg     rms          rms(c)
DAV:   1    -0.109727721883E+03   -0.10973E+03   -0.90685E-01  2096   0.605E+00    0.660E-01
DAV:   2    -0.109705909891E+03    0.21812E-01   -0.77260E-02  2472   0.170E+00    0.297E-01
DAV:   3    -0.109706907999E+03   -0.99811E-03   -0.22305E-02  2688   0.637E-01    0.174E-01
DAV:   4    -0.109707245555E+03   -0.33756E-03   -0.30308E-03  2424   0.308E-01    0.795E-02
DAV:   5    -0.109707244518E+03    0.10367E-05   -0.46691E-04  2448   0.168E-01    0.140E-02
DAV:   6    -0.109707251759E+03   -0.72414E-05   -0.13437E-04  2456   0.562E-02    0.113E-02
DAV:   7    -0.109707250111E+03    0.16488E-05   -0.88573E-06  2384   0.139E-02
   1 F= -.10970725E+03 E0= -.10970725E+03  d E =-.218935E-13

TaBr4, as DFT relaxed it:
C2/m; a 12.457, b 7.106, c 8.681, α 90.0, β 131.5, γ 90.0
Ta 4g 0.000 0.785 0.000
Br 4i 0.219 0.000 0.180
Br 8j 0.531 0.255 0.310
Br 4i 0.188 0.500 0.156
Ta has 6 Br at 2.46–2.69 Å.

The relaxation of TaBr4 on the coarser k-mesh, printed by the script:
step   energy/eV  volume/Å³  force/(eV/Å)  pressure/GPa  cycles
   1   -216.3007    309.911        0.2243        -1.069       9
   2  -216.32951    303.744          0.23        -0.909      12
   3  -216.37704    288.526         0.062          -0.2      13
   4  -216.37857     287.12        0.0218         0.102       9
   5  -216.37902    287.888        0.0101          0.02      10

VASP's OSZICAR for TaBr4, on the final 4×4×4 k-mesh:
       N       E                     dE             d eps       ncg     rms          rms(c)
DAV:   1    -0.216453191078E+03   -0.21645E+03   -0.26671E+00  2760   0.100E+01    0.538E+01
DAV:   2    -0.216379341676E+03    0.73849E-01   -0.14820E-01  3240   0.191E+00    0.327E+01
DAV:   3    -0.216391155920E+03   -0.11814E-01   -0.52064E-02  3024   0.135E+00    0.361E+00
DAV:   4    -0.216382788165E+03    0.83678E-02   -0.13486E-02  3168   0.586E-01    0.507E-01
DAV:   5    -0.216382935426E+03   -0.14726E-03   -0.45204E-03  3336   0.314E-01    0.383E-01
DAV:   6    -0.216382871838E+03    0.63588E-04   -0.81977E-04  3232   0.117E-01    0.126E-01
DAV:   7    -0.216382826451E+03    0.45387E-04   -0.14538E-04  3256   0.469E-02    0.200E-01
DAV:   8    -0.216382837604E+03   -0.11154E-04   -0.37133E-05  2944   0.189E-02    0.328E-02
DAV:   9    -0.216382836220E+03    0.13846E-05   -0.11374E-06  1904   0.593E-03
   1 F= -.21638284E+03 E0= -.21638284E+03  d E =-.924474E-25

Br, as DFT relaxed it:
Cmce; a 6.776, b 4.182, c 8.652, α 90.0, β 90.0, γ 90.0
Br 8f 0.500 0.646 0.117
Br–Br contacts of 2.36 Å.

The relaxation of Br on the coarser k-mesh, printed by the script:
step  energy/eV  volume/Å³  force/(eV/Å)  pressure/GPa  cycles
   1  -52.21474    136.246        0.0557        -0.662       7
   2  -52.23058    133.533        0.0527        -0.547       9
   3  -52.26442    127.345        0.0112        -0.397      10
   4  -52.26892    119.713        0.0194         0.273      11
   5  -52.27252     123.01        0.0198        -0.044      10
   6  -52.27262    122.603        0.0126         0.039       9

VASP's OSZICAR for Br, on the final 9×9×4 k-mesh:
       N       E                     dE             d eps       ncg     rms          rms(c)
DAV:   1    -0.522728698828E+02   -0.52273E+02   -0.50107E-01  4856   0.392E+00    0.344E-01
DAV:   2    -0.522728690690E+02    0.81379E-06   -0.12284E-02  6104   0.526E-01    0.220E-01
DAV:   3    -0.522726440334E+02    0.22504E-03   -0.31074E-03  5552   0.272E-01    0.415E-02
DAV:   4    -0.522726588735E+02   -0.14840E-04   -0.49470E-04  5800   0.962E-02    0.270E-02
DAV:   5    -0.522726794507E+02   -0.20577E-04   -0.51083E-05  5856   0.389E-02    0.733E-03
DAV:   6    -0.522726788046E+02    0.64606E-06   -0.17114E-06  5408   0.592E-03
   1 F= -.52272679E+02 E0= -.52272679E+02  d E =-.150735E-13

The lowest states of the two searches for TaBr5, in the potential:
group  atoms  Å³/atom  meV/atom
P21/c     24    30.14       0.0
P21/c     24    30.14       0.0
P-1       12    30.16       0.9
P-1       12    30.16       0.9
P-1       12    30.16       1.1
P-1       12    30.14       1.1
Pnnm      24    30.16       1.2
Pnnm      24    30.16       1.2
C2/m      24    30.15       1.6
C2/m      24    30.15       1.6
Cmc21     24    30.30       1.9
P-1       12    30.42       2.4

The lowest of them:
P21/c; a 9.807, b 6.089, c 12.815, α 90.0, β 109.1, γ 90.0
Ta 4e 0.723 0.998 0.556
Br 4e 0.114 0.252 0.488
Br 4e 0.696 0.735 0.204
Br 4e 0.303 0.768 0.606
Br 4e 0.501 0.232 0.579
Br 4e 0.888 0.246 0.681
Ta has 6 Br at 2.41–2.70 Å.

The lowest states of the two searches for SeBr4, in the potential:
group  atoms  Å³/atom  meV/atom
C2/m      20    29.53       0.0
P-1       20    30.95       7.0
C2/c      10    29.54       7.6
C2/c      10    29.55       7.6
P-1       20    31.82       8.2
P-1       20    29.56       8.3
P-1       20    29.63       8.8
C2/c      10    29.80       9.2
C2/c      10    29.81       9.2
P1        30    29.63       9.5
P-1       20    29.77      10.4
P-1       10    29.65      10.5

The lowest of them:
P-1; a 8.761, b 8.972, c 9.641, α 115.4, β 114.7, γ 94.4
Se 2i 0.857 0.857 0.214
Se 2i 0.264 0.715 0.500
Br 2i 0.575 0.899 0.228
Br 2i 0.710 0.557 0.009
Br 2i 0.798 0.952 0.008
Br 2i 0.054 0.211 0.500
Br 2i 0.099 0.432 0.267
Br 2i 0.532 0.718 0.500
Br 2i 0.332 0.665 0.733
Br 2i 0.153 0.828 0.227
Se has 3 or 4 Br at 2.32–2.58 Å.

The lowest states of the two searches for SeBr2, in the potential:
group    atoms  Å³/atom  meV/atom
P-1         18    30.93       0.0
C2/c        18    30.96       0.1
P-1          9    30.45       0.3
P-1          9    30.44       0.3
P-1         27    30.45       5.7
P1          36    31.07       8.9
P212121     24    29.92      13.2
P212121     24    29.91      13.2
P1          18    32.07      15.6
P1          27    31.22      16.2
P21          6    30.29      16.9
P21          6    30.46      17.2

The lowest of them:
P-1; a 7.611, b 8.690, c 9.576, α 64.2, β 77.6, γ 86.0
Se 2i 0.262 0.178 0.995
Se 2i 0.464 0.068 0.218
Se 2i 0.051 0.285 0.793
Br 2i 0.501 0.336 0.206
Br 2i 0.013 0.555 0.786
Br 2i 0.257 0.951 0.454
Br 2i 0.237 0.357 0.547
Br 2i 0.060 0.911 0.833
Br 2i 0.437 0.726 0.189
Se has 2 Br at 2.31–2.59 Å.

The lowest states of the two searches for TaSeBr7, in the potential:
group  atoms  Å³/atom  meV/atom
P21       18    31.87       0.0
P1        18    31.60       0.1
P1        18    31.61       0.1
P1        18    31.71       0.7
P1        18    31.72       0.7
P-1       18    31.94       1.4
P-1       18    31.95       1.4
P1        18    31.92       1.5
P-1       18    32.14       1.6
P1        36    31.95       2.2
P-1       18    32.04       2.7
P-1       18    32.03       2.8

The lowest of them:
P21; a 6.428, b 6.899, c 13.230, α 90.0, β 102.1, γ 90.0
Ta 2a 0.167 0.428 0.316
Se 2a 0.014 0.806 0.887
Br 2a 0.852 0.622 0.319
Br 2a 0.989 0.650 0.613
Br 2a 0.685 0.488 0.044
Br 2a 0.734 0.163 0.811
Br 2a 0.587 0.693 0.747
Br 2a 0.173 0.506 0.882
Br 2a 0.410 0.540 0.467
Ta has 5 Br at 2.39–2.53 Å; Se has 2 Br at 2.32–2.33 Å.

The lowest states of the two searches for TaSe2Br13, in the potential:
group  atoms  Å³/atom  meV/atom
P-1       16    32.41       0.0
P-1       16    32.39       0.0
P1        16    31.60       0.2
P1        16    31.62       0.2
P1        32    31.80       2.0
P1        32    31.72       3.1
P1        16    31.65       3.3
P1        32    31.83       3.4
P1        32    32.18       7.4
P-1       32    32.16       9.4
P1        32    32.62      10.9
P1        32    32.24      15.7

The lowest of them:
P-1; a 7.580, b 7.831, c 10.218, α 106.4, β 98.6, γ 111.6
Ta 1g 0.000 0.500 0.500
Se 2i 0.275 0.012 0.281
Br 1e 0.500 0.500 0.000
Br 2i 0.761 0.647 0.469
Br 2i 0.634 0.225 0.848
Br 2i 0.280 0.818 0.519
Br 2i 0.063 0.165 0.819
Br 2i 0.361 0.225 0.160
Br 2i 0.937 0.368 0.239
Ta has 6 Br at 2.48–2.54 Å; Se has 3 Br at 2.31–2.34 Å.

The lowest states of the two searches for Ta3SeBr19, in the potential:
group  atoms  Å³/atom  meV/atom
P1        23    31.37       0.0
P1        23    31.65       2.1
P1        23    31.61       2.4
P1        46    31.95       4.6
P1        46    31.21       4.7
P1        46    32.72       5.4
P1        46    32.73      13.0
P1        46    32.45      13.4
P1        46    32.61      13.6
P1        46    32.89      14.4
P1        46    32.85      14.4
P1        46    32.74      15.0

The lowest of them:
P1; a 6.452, b 8.769, c 14.197, α 103.5, β 91.3, γ 111.5
Ta 0.613 0.703 0.357
Ta 0.388 0.256 0.136
Ta 0.389 0.259 0.639
Se 0.569 0.714 0.852
Br 0.340 0.769 0.266
Br 0.668 0.196 0.727
Br 0.090 0.984 0.126
Br 0.694 0.569 0.670
Br 0.295 0.383 0.314
Br 0.662 0.186 0.222
Br 0.858 0.580 0.417
Br 0.528 0.203 0.981
Br 0.913 0.970 0.366
Br 0.706 0.573 0.178
Br 0.514 0.183 0.482
Br 0.134 0.372 0.076
Br 0.884 0.969 0.872
Br 0.470 0.763 0.510
Br 0.273 0.368 0.813
Br 0.095 0.980 0.629
Br 0.469 0.770 0.010
Br 0.126 0.364 0.573
Br 0.312 0.781 0.772
Ta has 6 Br at 2.39–2.72 Å; Se has 3 Br at 2.30–2.36 Å.

The lowest states of the two searches for Lu2TaBr11, in the potential:
group  atoms  Å³/atom  meV/atom
P-1       28    32.03       0.0
P-1       28    32.26       1.6
P-1       28    32.13       1.8
P-1       56    32.22       1.9
P-1       28    32.33       2.0
P1        56    32.55      14.0
P1        28    35.77      29.6
P1        14    36.12      30.0
P1        28    35.72      30.2
P1        14    35.84      30.5
P1        28    35.94      30.6
P1        28    36.05      30.6

The lowest of them:
P-1; a 6.811, b 9.904, c 14.055, α 102.9, β 103.4, γ 90.3
Lu 2i 0.451 0.315 0.405
Lu 2i 0.096 0.876 0.691
Ta 2i 0.813 0.742 0.121
Br 2i 0.974 0.530 0.137
Br 2i 0.666 0.000 0.126
Br 2i 0.577 0.663 0.960
Br 2i 0.837 0.765 0.509
Br 2i 0.811 0.791 0.777
Br 2i 0.692 0.428 0.592
Br 2i 0.075 0.830 0.052
Br 2i 0.565 0.710 0.217
Br 2i 0.730 0.372 0.305
Br 2i 0.375 0.932 0.591
Br 2i 0.054 0.870 0.303
Lu has 6 Br at 2.72–2.74 Å; Ta has 6 Br at 2.41–2.74 Å.

The lowest states of the two searches for Lu2Ta3Br21, in the potential:
group  atoms  Å³/atom  meV/atom
P1        26    31.55       0.0
P1        26    31.61       0.3
P1        52    32.10       4.7
P1        26    32.24       4.8
P1        26    32.51       7.5
P1        52    34.37      10.0
P1        52    32.86      10.0
P1        52    34.26      10.8
P1        52    31.77      11.1
P1        52    34.29      11.6
P1        52    34.37      11.7
P1        52    34.88      13.2

The lowest of them:
P1; a 6.566, b 6.714, c 19.273, α 98.9, β 96.0, γ 99.5
Lu 0.833 0.316 0.933
Lu 0.094 0.806 0.865
Ta 0.515 0.957 0.602
Ta 0.461 0.071 0.396
Ta 0.893 0.221 0.142
Br 0.697 0.595 0.863
Br 0.179 0.617 0.751
Br 0.405 0.148 0.703
Br 0.853 0.189 0.613
Br 0.319 0.336 0.347
Br 0.119 0.841 0.380
Br 0.798 0.401 0.247
Br 0.042 0.957 0.189
Br 0.926 0.105 0.813
Br 0.449 0.084 0.912
Br 0.213 0.569 0.960
Br 0.171 0.740 0.562
Br 0.661 0.696 0.651
Br 0.808 0.290 0.432
Br 0.606 0.808 0.472
Br 0.370 0.222 0.523
Br 0.566 0.879 0.293
Br 0.552 0.999 0.102
Br 0.746 0.480 0.065
Br 0.233 0.443 0.148
Br 0.987 0.043 0.008
Lu has 5 or 6 Br at 2.52–2.76 Å; Ta has 6 Br at 2.38–2.86 Å.

The lowest states of the two searches for LuTa4Br23, in the potential:
group  atoms  Å³/atom  meV/atom
P1        28    32.03       0.0
P1        56    31.98       0.3
P1        56    31.98       0.5
P1        56    32.08       0.9
P1        56    32.03       0.9
P1        56    32.09       1.7
P1        56    31.57       7.2
P1        56    32.22      10.0
P1        56    31.79      10.0
P1        56    32.26      11.6
P1        56    32.59      13.4
P1        56    32.92      13.5

The lowest of them:
P1; a 6.523, b 11.218, c 12.422, α 90.2, β 99.3, γ 90.1
Lu 0.886 0.606 0.195
Ta 0.885 0.244 0.194
Ta 0.793 0.786 0.468
Ta 0.983 0.786 0.925
Ta 0.316 0.278 0.677
Br 0.518 0.773 0.575
Br 0.134 0.270 0.068
Br 0.674 0.426 0.080
Br 0.286 0.126 0.816
Br 0.669 0.105 0.079
Br 0.989 0.619 0.561
Br 0.176 0.616 0.061
Br 0.099 0.426 0.309
Br 0.608 0.927 0.335
Br 0.260 0.773 0.819
Br 0.509 0.428 0.590
Br 0.776 0.938 0.824
Br 0.281 0.428 0.817
Br 0.629 0.273 0.318
Br 0.693 0.775 0.059
Br 0.988 0.277 0.566
Br 0.789 0.618 0.830
Br 0.598 0.616 0.332
Br 0.168 0.925 0.060
Br 0.507 0.126 0.589
Br 0.100 0.110 0.312
Br 0.004 0.937 0.570
Br 0.080 0.776 0.332
Lu has 6 Br at 2.71–2.73 Å; Ta has 5 or 6 Br at 2.35–2.74 Å.

The lowest states of the two searches for LuTaSe2Br16, in the potential:
group  atoms  Å³/atom  meV/atom
P1        40    30.91       0.0
P1        20    30.79       0.6
P1        20    31.10       3.4
P1        20    30.79       3.8
P1        20    30.78       3.8
P-1       40    30.97       4.0
P1        40    30.76       4.1
P1        40    30.84       4.4
P1        40    30.78       4.4
P1        20    30.90       4.5
P1        40    31.09       4.8
P1        20    30.62       4.9

The lowest of them:
P1; a 7.222, b 12.952, c 13.256, α 91.2, β 91.5, γ 93.8
Lu 0.140 0.355 0.001
Lu 0.861 0.644 0.015
Ta 0.638 0.858 0.495
Ta 0.004 0.509 0.731
Se 0.353 0.141 0.501
Se 0.502 0.997 0.783
Se 0.490 0.004 0.211
Se 0.990 0.487 0.277
Br 0.231 0.057 0.842
Br 0.558 0.692 0.573
Br 0.686 0.044 0.426
Br 0.072 0.686 0.682
Br 0.809 0.448 0.591
Br 0.443 0.806 0.342
Br 0.168 0.070 0.343
Br 0.182 0.547 0.415
Br 0.757 0.941 0.149
Br 0.933 0.314 0.330
Br 0.558 0.195 0.656
Br 0.437 0.296 0.423
Br 0.332 0.923 0.574
Br 0.816 0.927 0.651
Br 0.920 0.811 0.419
Br 0.083 0.185 0.579
Br 0.706 0.544 0.337
Br 0.010 0.169 0.048
Br 0.176 0.560 0.912
Br 0.521 0.170 0.150
Br 0.272 0.928 0.095
Br 0.930 0.332 0.817
Br 0.713 0.569 0.825
Br 0.717 0.077 0.898
Br 0.295 0.449 0.677
Br 0.481 0.835 0.853
Br 0.060 0.680 0.187
Br 0.986 0.825 0.947
Br 0.815 0.437 0.077
Br 0.307 0.424 0.176
Br 0.444 0.317 0.915
Br 0.533 0.683 0.067
Lu has 6 Br at 2.57–2.94 Å; Ta has 6 Br at 2.39–2.71 Å; Se has 3 or 4 Br at 2.30–2.82 Å.
